# Phonons of Tc4Pt5 in DFT: GdTc4Pt12

Calculated with VASP (r²SCAN+rVV10) and phonopy.

## The displacements

| Run | Atom | Displacement (Å) | Energy above the undisplaced cell (meV) | Restoring force over displacement (eV/Å²) | Electronic steps |
| --- | --- | --- | --- | --- | --- |
| 1 | Tc 1 | −0.0137 0.0102 0.0104 | 3.01 | 14.478 | 21 |
| 2 | Tc 9 | −0.0137 0.0102 0.0104 | 1.62 | 11.072 | 19 |
| 3 | Tc 9 | 0.0137 0.0102 −0.0104 | 2.78 | 13.481 | 19 |
| 4 | Tc 17 | −0.0137 0.0102 0.0104 | 2.76 | 12.282 | 19 |
| 5 | Pt 33 | −0.0137 0.0102 0.0104 | 3.43 | 16.401 | 19 |
| 6 | Pt 33 | 0.0137 0.0102 −0.0104 | 3.24 | 14.335 | 21 |
| 7 | Pt 41 | −0.0137 0.0102 0.0104 | 3.02 | 13.893 | 21 |
| 8 | Pt 41 | 0.0137 0.0102 −0.0104 | 2.71 | 14.330 | 19 |
| 9 | Pt 65 | −0.0137 0.0102 0.0104 | 2.87 | 13.731 | 19 |
| 10 | Tc 1 | 0.0137 −0.0102 −0.0104 | 3.26 | 15.020 | 21 |
| 11 | Tc 9 | 0.0137 −0.0102 −0.0104 | 3.38 | 12.255 | 21 |
| 12 | Tc 9 | −0.0137 −0.0102 0.0104 | 2.55 | 11.437 | 19 |
| 13 | Tc 17 | 0.0137 −0.0102 −0.0104 | 2.28 | 11.255 | 21 |
| 14 | Pt 33 | 0.0137 −0.0102 −0.0104 | 3.41 | 16.068 | 21 |
| 15 | Pt 33 | −0.0137 −0.0102 0.0104 | 2.82 | 14.179 | 19 |
| 16 | Pt 41 | 0.0137 −0.0102 −0.0104 | 2.87 | 13.848 | 19 |
| 17 | Pt 41 | −0.0137 −0.0102 0.0104 | 3.41 | 14.510 | 19 |
| 18 | Pt 65 | 0.0137 −0.0102 −0.0104 | 3.10 | 14.271 | 21 |

## The run that the report quotes

```
DAV:  15    -0.289051480909E+04   -0.19651E-04   -0.28749E-04 37376   0.508E-02    0.967E-02
DAV:  16    -0.289051480020E+04    0.88945E-05   -0.84349E-05 34448   0.287E-02    0.671E-02
DAV:  17    -0.289051478548E+04    0.14719E-04   -0.49161E-05 34232   0.219E-02    0.449E-02
DAV:  18    -0.289051477933E+04    0.61424E-05   -0.21872E-05 30544   0.155E-02    0.277E-02
DAV:  19    -0.289051478224E+04   -0.29044E-05   -0.38047E-06 16528   0.973E-03    0.151E-02
DAV:  20    -0.289051478506E+04   -0.28193E-05   -0.23144E-06 15800   0.794E-03    0.853E-03
DAV:  21    -0.289051478693E+04   -0.18761E-05   -0.19444E-06 15392   0.477E-03
   1 F= -.28905148E+04 E0= -.28903854E+04  d E =-.258864E+00
```

```
  FREE ENERGIE OF THE ION-ELECTRON SYSTEM (eV)
  ---------------------------------------------------
  free  energy   TOTEN  =     -2890.51478693 eV

  energy  without entropy=    -2890.25592289  energy(sigma->0) =    -2890.38535491
 POSITION                                       TOTAL-FORCE (eV/Angst)
 -----------------------------------------------------------------------------------
     -1.93157      5.78242     -3.75100        -0.002941      0.014484     -0.006162
      1.93157      5.78242     -3.75100        -0.003261      0.020084     -0.009259
     -1.93157     11.56484     -9.62715        -0.002722      0.015518     -0.007901
     -5.79471      5.78242     -3.75100        -0.002850      0.015526     -0.006541
     -3.86314     11.56484     -3.75100        -0.001901      0.015330     -0.007632
     -7.72628      5.78242      2.12515         0.004799      0.006633     -0.008860
     -3.86314      5.78242      2.12515         0.038646      0.055819     -0.001528
     -7.72628     11.56484     -3.75100        -0.002590      0.015961     -0.006076
      0.00000      9.68469     -2.00287         0.032923      0.024231     -0.023368
    -11.58943      9.68469     -2.00287        -0.008008      0.025378      0.032932
     -7.72629      9.68469     -2.00287        -0.013008      0.023817      0.020395
     -3.86314      9.68469     -2.00287        -0.015509      0.025157      0.022604
     -1.93157      3.90227     -2.00287        -0.010130      0.024513      0.018996
      1.93157      3.90227     -2.00287        -0.014175      0.024547      0.021312
     -1.93157      9.68469     -7.87902        -0.015778      0.024516      0.020835
      1.93157      9.68469     -7.87902        -0.016232      0.022565      0.015129
     -5.79471      5.78242      3.84644         0.014640     -0.009490      0.014660
     -9.65786     11.56484     -2.02972         0.016728     -0.006183      0.011622
     -5.79471     11.56484     -2.02972         0.014013     -0.010745      0.008104
     -1.93157     11.56484     -2.02972         0.015064     -0.006944      0.008356
      0.00000      5.78242     -2.02972         0.015105     -0.004504      0.010262
     -3.86314     11.56484     -7.90587         0.012678     -0.005580      0.008680
     -7.72629      5.78242     -2.02972         0.014490     -0.004974      0.008729
     -3.86314      5.78242     -2.02972         0.014587     -0.007126      0.006396
     -1.93157      7.66257     -2.00287         0.016588     -0.032787     -0.000580
      1.93157      7.66257     -2.00287         0.016994     -0.013663     -0.016356
     -9.65786      7.66257     -2.00287         0.014147     -0.036039      0.003008
     -5.79471      7.66257     -2.00287         0.012454     -0.033335     -0.001695
     -3.86314     13.44499     -2.00287         0.015785     -0.036439     -0.000169
     -7.72629      7.66257      3.87328         0.013218     -0.035757      0.000381
    -11.58943     13.44499     -2.00287         0.015027     -0.030935      0.001354
     -7.72629     13.44499     -2.00287         0.010977     -0.035525      0.000477
      1.94525      9.67183     -3.87787        -0.213843     -0.146813      0.132950
     -9.65786      9.66159     -3.86747         0.001966     -0.007676      0.003721
     -5.79471      9.66159     -3.86747        -0.005226     -0.005211      0.002602
     -1.93157      9.66159     -3.86747         0.002065     -0.007605      0.002466
      0.00000      3.87917     -3.86747        -0.002394     -0.007532      0.001510
      3.86314      3.87917     -3.86747        -0.001964     -0.007697      0.001841
      0.00000      9.66159     -9.74363        -0.002338     -0.005753      0.003160
     -3.86314      3.87917     -3.86747        -0.002105     -0.006298      0.003116
     -5.79471     15.42940     -5.94828        -0.000642      0.009577     -0.026579
     -9.65785      9.64698     -0.07213         0.002938      0.009976     -0.023211
     -5.79471      9.64698     -0.07213         0.000164      0.010212     -0.023281
     -1.93157      9.64698     -0.07213         0.007494      0.010111     -0.029375
      0.00000      3.86456     -0.07213         0.000610      0.009365     -0.022471
     -3.86314      9.64698     -5.94828         0.000694      0.009306     -0.024056
      0.00000      9.64698     -5.94828         0.000853      0.007549     -0.018014
     -3.86314      3.86456     -0.07213         0.021967      0.010074     -0.048081
      0.00000      7.68567     -3.86747         0.042856      0.040146     -0.002181
      3.86314      7.68567     -3.86747         0.012074     -0.011813      0.008942
     -7.72629      7.68567     -3.86747         0.004780      0.002117      0.005689
     -3.86314      7.68567     -3.86747         0.003868      0.001709      0.004487
     -9.65786      7.68567      2.00868         0.005920     -0.000120      0.005762
     -5.79471      7.68567      2.00868         0.004142      0.006214      0.005127
     -9.65786     13.46809     -3.86747         0.010225      0.006111      0.006263
     -5.79471     13.46809     -3.86747         0.004954      0.002088      0.006562
      0.00000      7.70028     -0.07213        -0.009403     -0.003748     -0.016763
     -3.86314     13.48270     -5.94828        -0.009179     -0.003096     -0.016766
     -7.72628      7.70028     -0.07213        -0.010505     -0.003944     -0.015855
     -3.86314      7.70028     -0.07213        -0.010049     -0.001972     -0.015278
     -1.93157      1.91786     -0.07213        -0.008930     -0.004768     -0.015637
     -5.79471      7.70028     -5.94828        -0.009782     -0.003883     -0.014434
     -1.93157      7.70028     -5.94828        -0.008462     -0.003318     -0.015841
      1.93157      7.70028     -5.94828        -0.012781     -0.006559     -0.013578
     -1.93157      5.78242     -0.03889        -0.000409      0.004532      0.006118
     -5.79471     11.56484     -5.91504        -0.002329      0.008450     -0.000671
     -1.93157     11.56484     -5.91504        -0.002806      0.001600      0.005472
     -5.79471      5.78242     -0.03889        -0.004637      0.032104     -0.022096
     -3.86314     11.56484     -0.03889        -0.003545      0.002404      0.005282
     -7.72629      5.78242      5.83726        -0.001250      0.003908      0.005151
    -11.58943     11.56484     -0.03889        -0.002891      0.002520      0.004762
     -7.72629     11.56484     -0.03889        -0.001862      0.003675      0.005080
 -----------------------------------------------------------------------------------
    total drift:                                0.000061     -0.000128     -0.000611
```

## Frequencies at the wave vectors that the supercell holds, in THz

(0.500, −0.250, −0.250): 2.45 2.47 2.98 3.20 3.35 3.42 3.60 3.63 3.74 3.94 4.02 4.37 4.60 4.75 4.82 5.02 5.18 5.26 5.43 5.71 5.72 6.18 6.22 6.23 6.77 6.99 7.25

(−0.250, 0.125, −0.375): 2.52 2.62 2.65 2.90 3.30 3.31 3.77 3.87 3.92 4.03 4.19 4.32 4.32 4.84 5.03 5.14 5.22 5.27 5.51 5.57 6.05 6.07 6.17 6.22 6.93 7.00 7.05

(0.250, 0.375, −0.125): 2.57 2.62 3.07 3.17 3.18 3.43 3.90 3.99 4.13 4.25 4.32 4.49 4.64 4.72 4.79 5.10 5.21 5.32 5.50 5.75 5.94 6.29 6.41 6.66 6.68 7.03 7.28

(0.000, 0.500, 0.500): 2.68 2.72 2.82 3.01 3.15 3.20 3.44 3.52 3.63 3.87 3.90 4.18 4.32 4.42 4.79 4.99 5.32 5.47 5.69 5.83 6.02 6.04 6.11 6.32 6.60 7.10 7.12
